# Thermal expansion and heat capacity: NaCr3Cl8O, polymorph S22

The nominal charges in NaCr3Cl8O are Na +1, Cr +3, Cl -1 and O -2.

Thermal expansion and heat capacity of polymorph S22, from harmonic phonons in the learned potential
| At 300 K | Value | Error bar | The bar covers |
| --- | --- | --- | --- |
| Volume expansion, first order (10⁻⁶/K) | 60.9 | ±5.1 | supercell, mesh and strain; the two theories |
| Volume expansion, quasi-harmonic over volume (10⁻⁶/K) | 65.9 | ±5.1 | the two theories; the fit's range |
| Grüneisen parameter, αBV/Cv | 0.83 | ±0.07 | supercell, mesh and strain; the two theories |
| Cp (J/(K mol of atoms)) | 22.46 | ±0.06 | supercell, mesh and strain; the expansion's bar |
| Vibrational entropy (J/(K mol of atoms)) | 28.22 | ±0.01 | supercell, mesh and strain |
| Static bulk modulus (GPa) | 24.4 | ±0.1 | supercell, mesh and strain |
| Bulk modulus, quasi-harmonic over volume (GPa) | 21.5 | ±0.1 | the fit's range |
| Cp (J/(g K)) | 0.610 | ±0.002 | supercell, mesh and strain; the expansion's bar |
| Debye temperature of the hot limit, from the mean square frequency (K) | 491 | not calculated | nothing |

Linear expansion of S22 at 300 K, to first order (10⁻⁶/K)
| Run | Along a | Along b | Along c | Least principal value | Middle | Greatest |
| --- | --- | --- | --- | --- | --- | --- |
| Main | 9.6 | 40.8 | 12.0 | 6.2 | 10.0 | 44.7 |
| Repeated with other settings | 10.1 | 40.4 | 12.3 | 6.9 | 10.3 | 44.2 |

Against temperature
| T (K) | Volume expansion, first order (10⁻⁶/K) | Volume expansion, quasi-harmonic over volume (10⁻⁶/K) | Cp, first order (J/(g K)) | Bulk modulus, quasi-harmonic over volume (GPa) |
| --- | --- | --- | --- | --- |
| 100 | 41.6 | 43.7 | 0.336 | 23.2 |
| 200 | 56.3 | 59.8 | 0.536 | 22.4 |
| 300 | 60.9 | 65.9 | 0.610 | 21.5 |
| 400 | 62.8 | 69.4 | 0.645 | 20.7 |
| 600 | 64.4 | 74.0 | 0.677 | 19.1 |

Sources of the error bar on the first-order volume expansion of S22, added in quadrature
| Source | Arithmetic | Change (10⁻⁶/K) |
| --- | --- | --- |
| supercell, mesh and strain | 61.42 − 60.90 | 0.52 |
| the two theories | 65.95 − 60.90 | 5.05 |

Limits and warnings
No bar covers anharmonicity beyond the quasi-harmonic level or the functional's error.
The potential has no spins, so magnetic order, its heat capacity and its coupling to the lattice are left out.
For Na in S22 47% of the rms force isn't harmonic at 300 K, so that element's motion is rough from there.
No separate long-range electric term is added to the phonons, so the splitting of longitudinal from transverse optical modes is missing at Γ and rough near it.
Values above room temperature assume that the phase survives.

Wall time and hardware
The relaxation and the phonons at rest, under strain and at each volume, with their tests, in the learned potential, for S22 (26 atoms in the cell): 13 s on one H100 and 20 CPU cores, both shared with up to five other calculations.
